# The study of a defect in HSE06 for S42: TbPrHf2F14

Its self-consistent runs, the preliminary ones and those for corrections included. Energies and band edges depend on the cutoff and k-points, and different programs and functionals share no zero. A gap that is reported also takes in k-points off these meshes
| Program | Functional | Cutoff (eV) | Cell | Å³/atom | k-points | Energy (eV) | Band edges on its mesh (eV) | Pressure (GPa) | Largest force (eV/Å) |
| --- | --- | --- | --- | --- | --- | --- | --- | --- | --- |
| VASP | r2scan (4f in the core) | 600 | Pr2Tb2Hf4F28 | 12.800 | 12 | −552.73234 |  | 1.164 | 0.0474 |
| VASP | r2scan (4f in the core) | 600 | Pr2Tb2Hf4F28 | 12.800 | 25 | −552.73221 |  | 1.164 | 0.0474 |
| VASP | r2scan (4f in the core) | 600 | Pr2Tb2Hf4F28 | 12.800 | 25 | −552.73221 |  | 1.177 | 0.0485 |
| Our DFT code | hse06 (4f in the core) | 500 | Pr2Tb2Hf4F28 | 12.800 | 7 | −99466.50123 | 3.8147 13.0696 |  |  |
| VASP | r2scan (4f in the core) | 600 | Pr2Tb2Hf4F28 | 12.800 | 17 | −552.73356 |  | 1.177 | 0.0472 |
| VASP | r2scan (4f in the core) | 420 | Pr2Tb2Hf4F28 | 12.800 | 17 | −542.46073 |  | −6.294 | 0.1856 |
| VASP | r2scan+rvv10 (4f in the core) | 420 | Pr2Tb2Hf4F28 | 12.800 | 17 | −533.84385 |  | −7.432 | 0.1709 |
| VASP | hse06 (4f in the core) | 420 | Pr2Tb2Hf4F28 | 12.800 | 2 | −305.41834 |  |  |  |
| Our DFT code | hse06 (4f in the core) | 500 | Pr2Tb2Hf4F28 | 12.800 | 2 | −99466.49662 | 3.8057 13.1489 |  |  |
| Our DFT code | pbesol (4f in the core) | 500 | Pr2Tb2Hf4F28 | 12.800 | 12 | −113244.72307 | 5.2687 12.1882 | 0.766 | 0.1500 |
| Our DFT code | pbesol (4f in the core) | 500 | Pr2Tb2Hf4F28 | 12.800 | 25 | −113244.72305 | 5.2671 12.1925 | 0.766 | 0.1500 |
| Our DFT code | pbesol (4f in the core) | 500 | Pr2Tb2Hf4F28 | 12.800 | 25 | −113244.72305 | 5.2671 12.1925 |  |  |
| Our DFT code | pbesol (4f in the core) | 500 | Pr2Tb2Hf4F28 | 12.800 | 16 | −113244.72307 | 5.2687 12.1882 |  |  |

Its other runs
| Program | Run | Functional | Cutoff or basis | Atoms | k-mesh | Charge | Energy (eV) | Levels round the gap (eV) |
| --- | --- | --- | --- | --- | --- | --- | --- | --- |
| VASP | supercell | pbesol | 300 eV | 108 | one point |  | −776.30529 | −1.064 −1.050 5.858 5.906 |
| VASP | supercell | pbesol | 300 eV | 107 | one point | +1 | −772.40128 | −1.048 −1.026 5.428 5.798 |
| VASP | supercell | pbesol | 300 eV | 107 | one point | +1 | −772.94085 | −1.053 −1.028 5.745 5.789 |
| VASP | supercell | pbesol | 300 eV | 107 | one point | +1 | −772.91463 | −1.057 −1.038 5.761 5.832 |
| VASP | supercell | pbesol | 300 eV | 107 | one point | -1 | −762.94685 | −0.974 4.740 5.752 5.829 |
| VASP | supercell | pbesol | 300 eV | 107 | one point | -1 | −762.94334 | −0.962 4.736 5.759 5.830 |
| VASP | supercell | pbesol | 300 eV | 107 | one point | -3 | −751.38371 | 4.751 5.801 5.867 5.915 |
| VASP | supercell | pbesol | 300 eV | 107 | one point | -3 | −751.38472 | 4.750 5.798 5.864 5.914 |
| VASP | supercell | pbesol | 300 eV | 107 | one point | -2 | −757.25461 | 4.660 5.611 5.778 5.839; −0.845 4.861 5.786 5.850 |
| VASP | supercell | pbesol | 300 eV | 107 | one point | -2 | −757.25495 | 4.665 5.616 5.779 5.840; −0.850 4.865 5.788 5.851 |
| VASP | supercell | pbesol | 300 eV | 107 | one point |  | −767.96839 | −1.087 4.325 5.742 5.840; −1.096 −1.085 5.533 5.815 |
| VASP | supercell | pbesol | 300 eV | 107 | one point |  | −767.97028 | −1.094 4.264 5.723 5.845; −1.107 −1.092 5.481 5.822 |
| VASP | supercell | pbesol | 300 eV | 107 | one point |  | −767.96865 | −1.087 4.337 5.752 5.848; −1.100 −1.084 5.544 5.821 |
| VASP | supercell | r2scan+rvv10 | 420 eV | 108 | one point |  | −1601.62176 | −1.827 −1.811 5.833 5.893 |
| VASP | supercell | r2scan+rvv10 | 420 eV | 107 | one point | +1 | −1596.61916 | −1.813 −1.788 5.720 5.777 |
| VASP | supercell | r2scan+rvv10 | 420 eV | 107 | one point | -1 | −1587.11289 | −1.691 4.333 5.717 5.808 |
| VASP | supercell | r2scan+rvv10 | 420 eV | 107 | one point | -3 | −1575.63034 | 4.435 5.752 5.818 5.876 |
| VASP | supercell | r2scan+rvv10 | 420 eV | 107 | one point | -2 | −1581.63674 | 4.260 5.186 5.750 5.823; −1.513 4.592 5.748 5.825 |
| VASP | supercell | r2scan+rvv10 | 420 eV | 107 | one point |  | −1591.99068 | −1.841 3.715 5.715 5.830; −1.850 −1.836 5.366 5.800 |
| VASP | supercell | pbesol | 300 eV | 108 | one point |  | −776.30026 | −1.060 −1.045 5.856 5.905 |
| VASP | supercell | hse06 | 420 eV | 107 | one point | +1 | −910.87008 | −2.898 −2.875 6.172 6.219 |
| VASP | supercell | hse06 | 420 eV | 108 | one point |  | −915.95355 | −2.918 −2.899 6.272 6.336 |
| VASP | supercell | hse06 | 420 eV | 107 | one point |  | −906.09285 | −2.924 3.456 6.138 6.272; −2.932 −2.915 5.689 6.236 |
| VASP | supercell | hse06 | 420 eV | 107 | one point | -1 | −901.24796 | −2.766 4.072 6.144 6.247 |
| VASP | supercell | hse06 | 420 eV | 107 | one point | -2 | −895.69119 | 4.019 5.007 6.178 6.244; −2.550 4.413 6.173 6.247 |
